# Inelastic neutron scattering: TiXeO3, polymorph S1

The nominal charges in TiXeO3 are Ti +4, Xe +2 and O -2.

Inelastic neutron scattering of polymorph S1: peaks of a powder's coherent one-phonon spectrum at 20 K, from the learned potential's phonons, averaged over Q from 2 to 10 1/Å
A peak is a bin, 1.30 meV wide, that stands over three combined standard errors above the dip between it and any higher one. The search starts after the first bin that lies wholly above 0.1 THz, and at most the ten highest are listed. The spectrum is highest at 2.0 meV, with S = 0.4686 ±0.0064, but that bin doesn't pass this test, so the table omits it.
| Energy (meV) | THz | S (fm² per meV and atom) | Standard error of S over ten batches of directions |
| --- | --- | --- | --- |
| 8.5 | 2.04 | 0.1459 | ±0.0019 |
| 20.2 | 4.87 | 0.0246 | ±0.0013 |
| 25.4 | 6.13 | 0.0513 | ±0.0031 |
| 33.2 | 8.02 | 0.0258 | ±0.0019 |
| 44.9 | 10.85 | 0.0520 | ±0.0032 |
| 56.6 | 13.67 | 0.0299 | ±0.0010 |
| 73.5 | 17.76 | 0.0137 | ±0.0008 |
| 83.9 | 20.28 | 0.0317 | ±0.0011 |
| 98.2 | 23.73 | 0.0104 | ±0.0006 |
| 197.0 | 47.63 | 0.0065 | ±0.0001 |

Limits and warnings
The bars cover the sampling alone. Incoherent scattering, absorption, scattering by several phonons and the modes' widths are left out, as is which Q and E an instrument can reach.
For these phonons DFT's structure of S1 was relaxed afresh in the learned potential, which changed it by 1.6% in volume and up to 0.34 Å in an atom's place. The phonons are those of the result, which can differ from the search's structure too.
With the force constants interpolated between the supercell's own wave vectors, S1 has imaginary modes down to 0.38i THz, which are left out of any sum that meets them. At q = (0, 1/2, 0) in the conventional cell's reciprocal axes, interpolation gives 0.38i THz, and a supercell that holds that wave vector gives 0.38i THz. So the structure may distort when cold, and values that hang on the lowest modes are unsure.
In S1 87% of the rms force at 100 K isn't harmonic, so its values at that temperature and above are rough.
No separate long-range electric term is added to the phonons, so the splitting of longitudinal from transverse optical modes is missing at Γ and rough near it.
The potential has no spins, and magnetic scattering is left out.

Wall time and hardware
The phonons, the pair distributions and the neutron spectra together, in the learned potential, for S1 (60 atoms in the cell): 101 s on one H100 and 20 CPU cores, both shared with up to five other calculations.
